# A search under pressure: Cs5NaSb2O8

DFT here is VASP in r²SCAN+rVV10.

S1 at 5 GPa, as DFT relaxed it:
C2/m; a 11.831, b 11.831, c 9.111, α 90.0, β 90.1, γ 90.0
Cs 4i 0.001 0.000 0.250
Cs 8j 0.750 0.750 0.750
Cs 4i 0.687 0.000 0.499
Cs 4g 0.500 0.813 0.000
Na 4i 0.500 0.000 0.250
Sb 4h 0.500 0.264 0.500
Sb 4i 0.236 0.000 0.000
O 8j 0.857 0.872 0.001
O 8j 0.500 0.827 0.669
O 8j 0.628 0.643 0.501
O 4i 0.673 0.000 0.168
O 4i 0.674 0.000 0.831
Cs has 4 or 8 O at 2.76–3.22 Å; Na has 4 O at 2.18 Å; Sb has 4 O at 1.87–1.88 Å.

VASP's OSZICAR for S1 at 5 GPa, and the stress from its OUTCAR, to which the script adds a correction for the finite basis (the Pulay stress):
       N       E                     dE             d eps       ncg     rms          rms(c)
DAV:   1    -0.518535530368E+03   -0.51854E+03   -0.84010E+00  5730   0.231E+01    0.729E+00
DAV:   2    -0.518227625670E+03    0.30790E+00   -0.14125E+00  6825   0.163E+01    0.377E+00
DAV:   3    -0.518219504653E+03    0.81210E-02   -0.30230E-01  6960   0.292E+00    0.204E+00
DAV:   4    -0.518216679301E+03    0.28254E-02   -0.47189E-02  6975   0.227E+00    0.135E+00
DAV:   5    -0.518216035217E+03    0.64408E-03   -0.60969E-03  6780   0.110E+00    0.372E-01
DAV:   6    -0.518216006782E+03    0.28435E-04   -0.17060E-03  7005   0.420E-01    0.647E-02
DAV:   7    -0.518216029949E+03   -0.23167E-04   -0.13006E-04  6375   0.504E-02    0.268E-02
DAV:   8    -0.518216035980E+03   -0.60309E-05   -0.32224E-06  3240   0.242E-02
   1 F= -.51821604E+03 E0= -.51821604E+03  d E =-.396398E-15
  in kB      49.11592    49.08428    48.99636     0.00000     0.00000     0.08406
  external pressure =       49.07 kB  Pullay stress =        0.00 kB

S5 at 5 GPa, as DFT relaxed it:
C2/c; a 18.896, b 8.368, c 9.042, α 90.0, β 116.9, γ 90.0
Cs 8f 0.099 0.188 0.113
Cs 8f 0.243 0.484 0.994
Cs 4e 0.000 0.499 0.750
Na 4e 0.000 0.977 0.250
Sb 8f 0.369 0.239 0.371
O 8f 0.423 0.655 0.075
O 8f 0.389 0.981 0.898
O 8f 0.402 0.317 0.218
O 8f 0.260 0.267 0.284
Cs has 6 or 8 O at 2.78–3.45 Å; Na has 4 O at 2.18–2.19 Å; Sb has 4 O at 1.87–1.88 Å.

VASP's OSZICAR for S5 at 5 GPa, and the stress from its OUTCAR, to which the script adds a correction for the finite basis (the Pulay stress):
       N       E                     dE             d eps       ncg     rms          rms(c)
DAV:   1    -0.518928736319E+03   -0.51893E+03   -0.11202E+01  6300   0.276E+01    0.805E+00
DAV:   2    -0.518184258392E+03    0.74448E+00   -0.27871E+00  6720   0.244E+01    0.451E+00
DAV:   3    -0.518186775468E+03   -0.25171E-02   -0.49016E-01  6900   0.292E+00    0.194E+00
DAV:   4    -0.518181449534E+03    0.53259E-02   -0.55392E-02  6900   0.247E+00    0.109E+00
DAV:   5    -0.518180925490E+03    0.52404E-03   -0.76003E-03  6210   0.877E-01    0.300E-01
DAV:   6    -0.518181004187E+03   -0.78697E-04   -0.17592E-03  6690   0.301E-01    0.137E-01
DAV:   7    -0.518181043131E+03   -0.38943E-04   -0.19281E-04  6360   0.839E-02    0.299E-02
DAV:   8    -0.518181042900E+03    0.23076E-06   -0.21528E-05  3705   0.417E-02
   1 F= -.51818104E+03 E0= -.51818104E+03  d E =-.723099E-32
  in kB      49.48940    49.23319    49.62568    -0.00000     0.00000    -0.33165
  external pressure =       49.45 kB  Pullay stress =        0.00 kB

P1 at 5 GPa, as DFT relaxed it:
P-1; a 6.330, b 8.289, c 11.511, α 85.8, β 88.6, γ 88.4
Cs 2i 0.905 0.341 0.343
Cs 2i 0.915 0.829 0.366
Cs 2i 0.389 0.877 0.108
Cs 2i 0.420 0.354 0.130
Cs 2i 0.580 0.375 0.624
Na 2i 0.936 0.089 0.129
Sb 2i 0.073 0.371 0.908
Sb 2i 0.423 0.092 0.379
O 2i 0.103 0.610 0.943
O 2i 0.874 0.852 0.041
O 2i 0.640 0.076 0.262
O 2i 0.677 0.608 0.187
O 2i 0.189 0.070 0.278
O 2i 0.139 0.611 0.203
O 2i 0.353 0.304 0.419
O 2i 0.669 0.079 0.505
Cs has 5 or 7 O at 2.70–3.38 Å; Na has 5 O at 2.30–2.58 Å; Sb has 5 O at 1.88–2.15 Å.

VASP's OSZICAR for P1 at 5 GPa, and the stress from its OUTCAR, to which the script adds a correction for the finite basis (the Pulay stress):
       N       E                     dE             d eps       ncg     rms          rms(c)
DAV:   1    -0.517848216415E+03   -0.51785E+03   -0.96744E+00  8370   0.248E+01    0.861E+00
DAV:   2    -0.517444955787E+03    0.40326E+00   -0.16981E+00  9660   0.182E+01    0.445E+00
DAV:   3    -0.517442559157E+03    0.23966E-02   -0.46746E-01  9420   0.394E+00    0.210E+00
DAV:   4    -0.517435632066E+03    0.69271E-02   -0.81233E-02  9570   0.286E+00    0.138E+00
DAV:   5    -0.517435716980E+03   -0.84914E-04   -0.88263E-03  9795   0.128E+00    0.473E-01
DAV:   6    -0.517435270782E+03    0.44620E-03   -0.26889E-03  9840   0.581E-01    0.733E-02
DAV:   7    -0.517435329896E+03   -0.59114E-04   -0.61652E-04  9540   0.912E-02    0.472E-02
DAV:   8    -0.517435322130E+03    0.77662E-05   -0.28501E-05  5940   0.459E-02
   1 F= -.51743532E+03 E0= -.51743532E+03  d E =-.183064E-18
  in kB      48.52871    49.48896    49.21352    -0.09766     0.00076    -0.12957
  external pressure =       49.08 kB  Pullay stress =        0.00 kB

Cs3SbO4 at 5 GPa, as DFT relaxed it:
P-1; a 6.617, b 6.911, c 7.778, α 105.8, β 94.3, γ 106.2
Cs 2i 0.164 0.771 0.931
Cs 2i 0.825 0.255 0.552
Cs 2i 0.682 0.780 0.681
Sb 2i 0.647 0.691 0.172
O 2i 0.924 0.894 0.212
O 2i 0.664 0.534 0.923
O 2i 0.507 0.898 0.246
O 2i 0.707 0.545 0.334
Cs has 5 or 7 O at 2.79–3.43 Å; Sb has 5 O at 1.90–2.13 Å.

VASP's OSZICAR for Cs3SbO4 at 5 GPa, and the stress from its OUTCAR, to which the script adds a correction for the finite basis (the Pulay stress):
       N       E                     dE             d eps       ncg     rms          rms(c)
DAV:   1    -0.282252696294E+03   -0.28225E+03   -0.84667E+00  8504   0.330E+01    0.734E+00
DAV:   2    -0.281754976322E+03    0.49772E+00   -0.23340E+00  8568   0.294E+01    0.372E+00
DAV:   3    -0.281770262454E+03   -0.15286E-01   -0.37747E-01  8216   0.334E+00    0.165E+00
DAV:   4    -0.281767066712E+03    0.31957E-02   -0.38287E-02  8802   0.273E+00    0.102E+00
DAV:   5    -0.281767259803E+03   -0.19309E-03   -0.45197E-03  8258   0.779E-01    0.307E-01
DAV:   6    -0.281767433993E+03   -0.17419E-03   -0.72690E-04  8640   0.219E-01    0.137E-01
DAV:   7    -0.281767466439E+03   -0.32446E-04   -0.14380E-04  8001   0.113E-01    0.181E-02
DAV:   8    -0.281767462231E+03    0.42079E-05   -0.29659E-05  6336   0.558E-02
   1 F= -.28176746E+03 E0= -.28176746E+03  d E =-.185043E-13
  in kB      48.84254    48.85519    48.78250    -0.04017     0.08585    -0.00259
  external pressure =       48.83 kB  Pullay stress =        0.00 kB

Na3SbO4 at 5 GPa, as DFT relaxed it:
C2/c; a 6.315, b 12.667, c 5.312, α 90.0, β 122.4, γ 90.0
Na 4e 0.500 0.796 0.750
Na 4e 0.500 0.563 0.750
Na 4e 0.500 0.685 0.250
Sb 4e 0.500 0.932 0.250
O 8f 0.774 0.671 0.747
O 8f 0.202 0.551 0.203
Na has 6 O at 2.21–2.48 Å; Sb has 6 O at 1.93–2.08 Å.

VASP's OSZICAR for Na3SbO4 at 5 GPa, and the stress from its OUTCAR, to which the script adds a correction for the finite basis (the Pulay stress):
       N       E                     dE             d eps       ncg     rms          rms(c)
DAV:   1    -0.146665449051E+03   -0.14667E+03   -0.23179E+00 14080   0.233E+01    0.303E+00
DAV:   2    -0.146518300212E+03    0.14715E+00   -0.49708E-01 16088   0.165E+01    0.930E-01
DAV:   3    -0.146517053410E+03    0.12468E-02   -0.80179E-02 15856   0.295E+00    0.984E-01
DAV:   4    -0.146517243654E+03   -0.19024E-03   -0.38535E-03 15944   0.497E-01    0.101E+00
DAV:   5    -0.146518359808E+03   -0.11162E-02   -0.55510E-03 15688   0.116E+00    0.416E-01
DAV:   6    -0.146516118283E+03    0.22415E-02   -0.45074E-03 15000   0.149E+00    0.659E-01
DAV:   7    -0.146516058265E+03    0.60017E-04   -0.13278E-03 15584   0.339E-01    0.242E-01
DAV:   8    -0.146516078866E+03   -0.20601E-04   -0.10118E-04 12800   0.863E-02    0.118E-01
DAV:   9    -0.146516045414E+03    0.33452E-04   -0.75300E-05 14328   0.102E-01    0.137E-02
DAV:  10    -0.146516039012E+03    0.64021E-05   -0.10488E-05  7456   0.425E-02    0.462E-03
DAV:  11    -0.146516028244E+03    0.10768E-04   -0.21623E-06  5832   0.350E-02    0.888E-03
DAV:  12    -0.146516022295E+03    0.59496E-05   -0.11410E-06  5864   0.361E-02    0.727E-03
DAV:  13    -0.146516023914E+03   -0.16190E-05   -0.82191E-07  5552   0.216E-02
   1 F= -.14651602E+03 E0= -.14651602E+03  d E =-.250309E-29
  in kB      47.68753    47.61107    47.70852     0.00000    -0.00000    -0.16471
  external pressure =       47.67 kB  Pullay stress =        0.00 kB
